# A shear to the peak of the stress for S721: Mg5V4SeS12

Its self-consistent runs, the preliminary ones and those for corrections included. Energies and band edges depend on the cutoff and k-points, and different programs and functionals share no zero
| Program | Functional | Cutoff (eV) | Cell | Å³/atom | k-points | Energy (eV) | Pressure (GPa) | Largest force (eV/Å) |
| --- | --- | --- | --- | --- | --- | --- | --- | --- |
| Our DFT code | r2scan+rvv10 (spin) | 500 | Mg5V4Se1S12 | 18.738 | 14 | −37662.05037 | 0.098 | 0.3627 |
| Our DFT code | r2scan+rvv10 (spin) | 500 | Mg5V4Se1S12 | 18.830 | 51 | −37662.08965 | −0.001 | 0.0068 |
| Our DFT code | r2scan+rvv10 (spin) | 500 | Mg5V4Se1S12 | 18.830 | 52 | −37662.08977 | −0.003 | 0.0094 |
| Our DFT code | r2scan+rvv10 (spin) | 500 | Mg5V4Se1S12 | 18.830 | 123 | −37662.08957 | −0.001 | 0.0079 |
| Our DFT code | r2scan+rvv10 (spin) | 500 | Mg5V4Se1S12 | 18.830 | 51 | −37662.08469 | −0.027 | 0.0011 |
| Our DFT code | r2scan+rvv10 (spin) | 500 | Mg5V4Se1S12 | 19.019 | 51 | −37662.07151 | −0.624 | 0.0020 |
| Our DFT code | r2scan+rvv10 (spin) | 500 | Mg5V4Se1S12 | 19.019 | 51 | −37662.06762 | −0.668 | 0.0016 |
| Our DFT code | r2scan+rvv10 (spin) | 500 | Mg5V4Se1S12 | 19.019 | 51 | −37662.06857 | −0.609 | 0.0008 |
| Our DFT code | r2scan+rvv10 (spin) | 500 | Mg5V4Se1S12 | 18.830 | 51 | −37662.08219 | −0.045 | 0.0015 |
| Our DFT code | r2scan+rvv10 (spin) | 500 | Mg5V4Se1S12 | 18.830 | 51 | −37662.08165 | −0.025 | 0.0014 |
| Our DFT code | r2scan+rvv10 (spin) | 500 | Mg5V4Se1S12 | 18.821 | 51 | −37662.08482 | −0.002 | 0.0018 |
| Our DFT code | r2scan+rvv10 (spin) | 500 | Mg5V4Se1S12 | 18.821 | 51 | −37662.08482 | 0.001 | 0.0020 |
| Our DFT code | r2scan+rvv10 (spin) | 500 | Mg5V4Se1S12 | 18.792 | 51 | −37662.02270 | 0.030 | 0.0014 |
| Our DFT code | r2scan+rvv10 (spin) | 500 | Mg5V4Se1S12 | 18.802 | 51 | −37662.02291 | 0.002 | 0.0022 |
| Our DFT code | r2scan+rvv10 (spin) | 500 | Mg5V4Se1S12 | 18.802 | 51 | −37662.02291 | 0.001 | 0.0015 |
| Our DFT code | r2scan+rvv10 (spin) | 500 | Mg5V4Se1S12 | 18.777 | 51 | −37661.82390 | 0.087 | 0.0019 |
| Our DFT code | r2scan+rvv10 (spin) | 500 | Mg5V4Se1S12 | 18.808 | 51 | −37661.82438 | −0.006 | 0.0023 |
| Our DFT code | r2scan+rvv10 (spin) | 500 | Mg5V4Se1S12 | 18.813 | 51 | −37661.52781 | 0.097 | 0.0009 |
| Our DFT code | r2scan+rvv10 (spin) | 500 | Mg5V4Se1S12 | 18.854 | 51 | −37661.53064 | −0.016 | 0.0017 |
| Our DFT code | r2scan+rvv10 (spin) | 500 | Mg5V4Se1S12 | 18.852 | 51 | −37661.52962 | −0.014 | 0.0016 |
| Our DFT code | r2scan+rvv10 (spin) | 500 | Mg5V4Se1S12 | 18.847 | 51 | −37661.52916 | −0.002 | 0.0013 |
| Our DFT code | r2scan+rvv10 (spin) | 500 | Mg5V4Se1S12 | 18.886 | 51 | −37661.19557 | −0.178 | 0.0014 |
| Our DFT code | r2scan+rvv10 (spin) | 500 | Mg5V4Se1S12 | 18.825 | 51 | −37661.19140 | −0.021 | 0.0015 |
| Our DFT code | r2scan+rvv10 (spin) | 500 | Mg5V4Se1S12 | 18.818 | 51 | −37661.19075 | 0.002 | 0.0012 |
| Our DFT code | r2scan+rvv10 (spin) | 500 | Mg5V4Se1S12 | 18.787 | 51 | −37660.90631 | −0.391 | 0.0018 |
| Our DFT code | r2scan+rvv10 (spin) | 500 | Mg5V4Se1S12 | 18.646 | 51 | −37660.90887 | 0.053 | 0.0020 |
| Our DFT code | r2scan+rvv10 (spin) | 500 | Mg5V4Se1S12 | 18.629 | 51 | −37660.93980 | 0.155 | 0.0009 |
| Our DFT code | r2scan+rvv10 (spin) | 500 | Mg5V4Se1S12 | 18.573 | 51 | −37660.99568 | 0.516 | 0.0019 |
| Our DFT code | r2scan+rvv10 (spin) | 500 | Mg5V4Se1S12 | 18.526 | 51 | −37661.05597 | 0.895 | 0.0030 |
| Our DFT code | r2scan+rvv10 (spin) | 500 | Mg5V4Se1S12 | 18.482 | 51 | −37661.11055 | 1.202 | 0.0013 |
| Our DFT code | r2scan+rvv10 (spin) | 500 | Mg5V4Se1S12 | 18.520 | 51 | −37661.17435 | 1.144 | 0.0016 |
| Our DFT code | r2scan+rvv10 (spin) | 500 | Mg5V4Se1S12 | 18.665 | 51 | −37661.23866 | 0.724 | 0.0017 |
| Our DFT code | r2scan+rvv10 (spin) | 500 | Mg5V4Se1S12 | 18.887 | 51 | −37661.32199 | 0.146 | 0.0013 |
| Our DFT code | r2scan+rvv10 (spin) | 500 | Mg5V4Se1S12 | 19.059 | 51 | −37661.32028 | −0.332 | 0.0012 |
| Our DFT code | r2scan+rvv10 (spin) | 500 | Mg5V4Se1S12 | 18.960 | 51 | −37661.32893 | −0.082 | 0.0014 |
| Our DFT code | r2scan+rvv10 (spin) | 500 | Mg5V4Se1S12 | 18.940 | 51 | −37661.32887 | −0.012 | 0.0021 |
| Our DFT code | r2scan+rvv10 (spin) | 500 | Mg5V4Se1S12 | 18.936 | 51 | −37661.32831 | 0.001 | 0.0018 |
| Our DFT code | r2scan+rvv10 (spin) | 500 | Mg5V4Se1S12 | 18.833 | 51 | −37661.36563 | 0.027 | 0.0015 |
| Our DFT code | r2scan+rvv10 (spin) | 500 | Mg5V4Se1S12 | 18.841 | 51 | −37661.36623 | 0.002 | 0.0021 |
| Our DFT code | r2scan+rvv10 (spin) | 500 | Mg5V4Se1S12 | 18.803 | 51 | −37661.02175 | −0.087 | 0.0021 |
| Our DFT code | r2scan+rvv10 (spin) | 500 | Mg5V4Se1S12 | 18.776 | 51 | −37661.02063 | 0.003 | 0.0019 |
| Our DFT code | r2scan+rvv10 (spin) | 500 | Mg5V4Se1S12 | 18.773 | 51 | −37661.02047 | 0.009 | 0.0019 |
| Our DFT code | r2scan+rvv10 (spin) | 500 | Mg5V4Se1S12 | 18.830 | 51 | −37661.27935 | 0.009 | 0.0010 |
| Our DFT code | r2scan+rvv10 (spin) | 500 | Mg5V4Se1S12 | 18.796 | 51 | −37661.10277 | 0.017 | 0.0021 |
